# The study of a defect for S1: LiGaPdI4

Its self-consistent runs, the preliminary ones and those for corrections included. Energies and band edges depend on the cutoff and k-points, and different programs and functionals share no zero. A gap that is reported also takes in k-points off these meshes
| Program | Functional | Cutoff (eV) | Cell | Å³/atom | k-points | Energy (eV) | Band edges on its mesh (eV) | Pressure (GPa) | Largest force (eV/Å) |
| --- | --- | --- | --- | --- | --- | --- | --- | --- | --- |
| Our DFT code | r2scan+rvv10 | 500 | Li4Pd4Ga4I16 | 30.768 | 6 | −164347.24447 | 6.2511 7.0514 | −0.312 | 0.0392 |
| Our DFT code | r2scan+rvv10 | 500 | Li4Pd4Ga4I16 | 30.325 | 9 | −164347.26432 | 6.4394 7.2242 | −0.001 | 0.0010 |
| Our DFT code | r2scan+rvv10 | 500 | Li4Pd4Ga4I16 | 30.325 | 15 | −164347.26448 | 6.4394 7.2242 | −0.001 | 0.0010 |
| Our DFT code | r2scan+rvv10 | 500 | Li4Pd4Ga4I16 | 30.325 | 12 | −164347.26441 | 6.4394 7.2242 | −0.001 | 0.0011 |
| Our DFT code | r2scan (the frozen core as stored) | 500 | Li4Pd4Ga4I16 | 30.325 | 6 | −164392.61273 | 6.4523 7.2493 | 0.833 | 0.0186 |
| Our DFT code | r2scan (the frozen core as stored) | 500 | Li4Pd4Ga4I16 | 30.325 | 12 | −164392.61835 | 6.4521 7.2492 | 0.829 | 0.0189 |
| Our DFT code | r2scan (the frozen core as stored) | 500 | Li4Pd4Ga4I16 | 30.325 | 12 | −164392.61835 | 6.4521 7.2492 |  |  |
| Our DFT code | hse06 (the frozen core as stored) | 500 | Li4Pd4Ga4I16 | 30.325 | 3 | −164154.48478 | 6.1042 7.3109 |  |  |
| Our DFT code | hse06 (U for its start only, the frozen core as stored) | 500 | Li4Pd4Ga4I16 | 30.325 | 3 | −164154.48478 | 6.1042 7.3109 |  |  |
| Our DFT code | r2scan (the frozen core as stored) | 500 | Li4Pd4Ga4I16 | 30.325 | 10 | −164392.61778 | 6.4521 7.2492 | 0.830 | 0.0192 |
| VASP | r2scan | 420 | Li4Pd4Ga4I16 | 30.325 | 10 | −559.46912 |  | 0.824 | 0.0445 |
| VASP | r2scan+rvv10 | 420 | Li4Pd4Ga4I16 | 30.325 | 10 | −552.95939 |  | 0.132 | 0.0220 |
| Our DFT code | r2scan | 500 | Li4Pd4Ga4I16 | 30.325 | 6 | −164392.61770 | 6.4532 7.2509 | 0.838 | 0.0202 |
| Our DFT code | r2scan | 500 | Li4Pd4Ga4I16 | 30.325 | 12 | −164392.62333 | 6.4531 7.2509 | 0.834 | 0.0205 |
| Our DFT code | r2scan | 500 | Li4Pd4Ga4I16 | 30.325 | 9 | −164392.62323 | 6.4531 7.2509 |  |  |
| Our DFT code | r2scan | 500 | Li4Pd4Ga4I16 | 30.325 | 12 | −164392.62333 | 6.4530 7.2509 |  |  |
| VASP | r2scan+rvv10 | 420 | Ga4 | 19.199 | 120 | −44.13545 |  | −1.199 | 0.0065 |
| VASP | r2scan+rvv10 | 420 | Li1 | 21.007 | 104 | −2.31585 |  | 0.018 | 0.0000 |
| VASP | r2scan+rvv10 (spin) | 420 | O2 | 764.940 | 1 | −11.34130 |  | −0.025 | 1.5171 |
| VASP | r2scan+rvv10 | 420 | Pd1 | 14.912 | 120 | −22.68093 |  | −1.784 | 0.0000 |
| Our DFT code | r2scan+rvv10 (spin) | 500 | Ga4Pd8 | 14.585 | 16 | −71037.03367 |  | −2.130 | 0.0982 |
| Our DFT code | r2scan+rvv10 | 500 | Ga4Pd8 | 14.418 | 24 | −71037.07139 |  | −0.157 | 0.0156 |
| Our DFT code | r2scan+rvv10 (spin) | 420 | Ga4Pd8 | 14.418 | 45 | −71036.97442 |  | −0.112 | 0.0228 |
| Our DFT code | r2scan+rvv10 | 420 | Ga4Pd8 | 14.418 | 45 | −71036.97442 |  | −0.112 | 0.0235 |
| Our DFT code | r2scan+rvv10 | 500 | Ga4Pd8 | 14.418 | 105 | −71037.06256 |  | −0.117 | 0.0270 |
| Our DFT code | r2scan+rvv10 (spin) | 420 | Ga4Pd8 | 14.418 | 45 | −71036.59418 |  | 0.217 | 0.0372 |
| Our DFT code | r2scan+rvv10 (spin) | 500 | Li1I1 | 26.575 | 16 | −7733.70652 | 4.0215 8.9862 | −0.035 | 0.0000 |
| Our DFT code | r2scan+rvv10 | 500 | Li1I1 | 26.575 | 10 | −7733.70436 | 4.0230 9.1932 | −0.007 | 0.0000 |
| Our DFT code | r2scan+rvv10 | 500 | Li1I1 | 26.575 | 35 | −7733.70704 | 4.0222 9.0495 | −0.043 | 0.0000 |
| Our DFT code | r2scan+rvv10 (spin) | 500 | Li4Ga4I16 | 39.202 | 6 | −136411.54471 | 2.7721 5.6899 | −0.524 | 0.0679 |
| Our DFT code | r2scan+rvv10 | 500 | Li4Ga4I16 | 35.909 | 5 | −136411.77776 | 3.6964 6.5428 | 0.002 | 0.0066 |
| Our DFT code | r2scan+rvv10 | 500 | Li4Ga4I16 | 35.909 | 18 | −136411.78039 | 3.6963 6.4875 | 0.002 | 0.0069 |

Its other runs
| Program | Run | Functional | Cutoff or basis | Atoms | k-mesh | Charge | Energy (eV) | Levels round the gap (eV) |
| --- | --- | --- | --- | --- | --- | --- | --- | --- |
| VASP | supercell | pbesol | 300 eV | 56 | one point |  | −181.40718 | 3.127 3.241 4.220 4.400 |
| VASP | supercell | pbesol | 300 eV | 56 | one point | -1 | −182.25841 | 2.948 3.085 4.062 4.268 |
| VASP | supercell | pbesol | 300 eV | 56 | one point | -1 | −181.04264 | 3.111 3.292 4.088 4.240 |
| VASP | supercell | pbesol | 300 eV | 56 | one point | +1 | −188.37466 | 2.862 2.910 3.048 4.091 |
| VASP | supercell | pbesol | 300 eV | 56 | one point | +1 | −188.38160 | 2.859 2.909 3.047 4.087 |
| VASP | supercell | pbesol | 300 eV | 56 | one point | +1 | −187.72571 | 2.938 3.087 3.976 4.134 |
| VASP | supercell | pbesol | 300 eV | 56 | one point | -1 | −182.25396 | 2.948 3.084 4.060 4.265 |
| VASP | supercell | pbesol | 300 eV | 56 | one point |  | −185.34453 | 2.908 3.030 4.065 4.253; 2.909 2.948 3.085 4.084 |
| VASP | supercell | pbesol | 300 eV | 56 | one point |  | −185.34062 | 2.910 3.032 4.062 4.256; 2.912 2.950 3.086 4.082 |
| VASP | supercell | pbesol | 300 eV | 56 | one point |  | −185.34037 | 2.912 3.036 4.065 4.256; 2.913 2.952 3.093 4.083 |
| VASP | supercell | r2scan+rvv10 | 420 eV | 56 | one point |  | −1105.94242 | 3.204 3.330 4.422 4.697 |
| VASP | supercell | r2scan+rvv10 | 420 eV | 56 | one point | -1 | −1084.56284 | 3.047 3.167 4.254 4.532 |
| VASP | supercell | r2scan+rvv10 | 420 eV | 56 | one point | +1 | −1090.10924 | 3.045 3.167 4.214 4.367 |
| VASP | supercell | pbesol | 300 eV | 56 | one point |  | −181.40500 | 3.125 3.238 4.216 4.399 |
